# A search under pressure: Na9CaCu9Hg6Pd2Br36

DFT here is VASP in r²SCAN+rVV10.

CuBr at 5 GPa, as DFT relaxed it:
Pa-3; a 6.666, b 6.666, c 6.666, α 90.0, β 90.0, γ 90.0
Cu 8c 0.616 0.616 0.616
Br 8c 0.158 0.158 0.158
Cu has 4 Br at 2.38–2.62 Å.

VASP's OSZICAR for CuBr at 5 GPa, and the stress from its OUTCAR, to which the script adds a correction for the finite basis (the Pulay stress):
       N       E                     dE             d eps       ncg     rms          rms(c)
DAV:   1    -0.193716085263E+03   -0.19372E+03   -0.69763E+00  2968   0.196E+01    0.952E+00
DAV:   2    -0.193193258922E+03    0.52283E+00   -0.68988E+00  2488   0.314E+01    0.519E+00
DAV:   3    -0.193069974445E+03    0.12328E+00   -0.92378E-01  2368   0.113E+01    0.662E-01
DAV:   4    -0.193074073937E+03   -0.40995E-02   -0.57170E-02  3200   0.877E-01    0.332E-01
DAV:   5    -0.193074513476E+03   -0.43954E-03   -0.76954E-03  3608   0.586E-01    0.123E-01
DAV:   6    -0.193074462607E+03    0.50869E-04   -0.10317E-03  2664   0.329E-01    0.659E-02
DAV:   7    -0.193074457293E+03    0.53142E-05   -0.53112E-04  3432   0.116E-01    0.333E-02
DAV:   8    -0.193074439591E+03    0.17701E-04   -0.10636E-04  2672   0.108E-01    0.117E-02
DAV:   9    -0.193074439573E+03    0.17944E-07   -0.12274E-05  1592   0.266E-02
   1 F= -.19307444E+03 E0= -.19307444E+03  d E =-.436681E-13
  in kB      44.40150    44.40150    44.40150     0.00000     0.00000     0.00000
  external pressure =       44.40 kB  Pullay stress =        0.00 kB

HgBr2 at 5 GPa, as DFT relaxed it:
P31m; a 6.775, b 6.775, c 5.782, α 90.0, β 90.0, γ 120.0
Hg 2b 0.667 0.333 0.804
Hg 1a 0.000 0.000 0.725
Br 3c 0.315 0.000 0.052
Br 3c 0.000 0.649 0.503
Hg has 6 Br at 2.71–2.85 Å.

VASP's OSZICAR for HgBr2 at 5 GPa, and the stress from its OUTCAR, to which the script adds a correction for the finite basis (the Pulay stress):
       N       E                     dE             d eps       ncg     rms          rms(c)
DAV:   1    -0.228704285483E+03   -0.22870E+03   -0.17604E+00  2180   0.115E+01    0.132E+00
DAV:   2    -0.228696808606E+03    0.74769E-02   -0.91619E-02  2960   0.247E+00    0.117E+00
DAV:   3    -0.228696446429E+03    0.36218E-03   -0.85783E-03  2560   0.700E-01    0.575E-01
DAV:   4    -0.228696931511E+03   -0.48508E-03   -0.12092E-03  2400   0.177E-01    0.187E-01
DAV:   5    -0.228697052161E+03   -0.12065E-03   -0.32995E-04  2348   0.110E-01    0.231E-02
DAV:   6    -0.228697050405E+03    0.17561E-05   -0.16525E-05  2208   0.291E-02
   1 F= -.22869705E+03 E0= -.22869705E+03  d E =-.525281E-63
  in kB      48.74012    48.74012    48.21496     0.00000     0.00000     0.00000
  external pressure =       48.57 kB  Pullay stress =        0.00 kB

PdBr2 at 5 GPa, as DFT relaxed it:
P21/c; a 5.617, b 3.646, c 6.781, α 90.0, β 107.6, γ 90.0
Pd 2c 0.000 0.000 0.500
Br 4e 0.723 0.249 0.680
Pd has 4 Br at 2.43 Å.

VASP's OSZICAR for PdBr2 at 5 GPa, and the stress from its OUTCAR, to which the script adds a correction for the finite basis (the Pulay stress):
       N       E                     dE             d eps       ncg     rms          rms(c)
DAV:   1    -0.965052423577E+02   -0.96505E+02   -0.10457E+00  5256   0.106E+01    0.125E+00
DAV:   2    -0.964969289516E+02    0.83134E-02   -0.84079E-02  7144   0.505E+00    0.706E-01
DAV:   3    -0.964963861747E+02    0.54278E-03   -0.11715E-02  6728   0.145E+00    0.495E-01
DAV:   4    -0.964969022689E+02   -0.51609E-03   -0.49861E-03  5920   0.477E-01    0.124E-01
DAV:   5    -0.964968005599E+02    0.10171E-03   -0.10192E-03  6688   0.464E-01    0.867E-02
DAV:   6    -0.964967865609E+02    0.13999E-04   -0.98666E-05  6792   0.141E-01    0.211E-02
DAV:   7    -0.964967846045E+02    0.19564E-05   -0.31429E-05  6800   0.639E-02    0.690E-03
DAV:   8    -0.964967845543E+02    0.50237E-07   -0.99693E-07  3168   0.113E-02
   1 F= -.96496785E+02 E0= -.96496785E+02  d E =-.105422E-24
  in kB      47.36462    47.20310    47.56046     0.00000     0.00000    -0.17023
  external pressure =       47.38 kB  Pullay stress =        0.00 kB

CaBr2 at 5 GPa, as DFT relaxed it:
Pnma; a 7.731, b 3.963, c 9.553, α 90.0, β 90.0, γ 90.0
Ca 4c 0.300 0.250 0.661
Br 4c 0.665 0.250 0.555
Br 4c 0.996 0.250 0.325
Ca has 8 Br at 2.87–3.03 Å.

VASP's OSZICAR for CaBr2 at 5 GPa, and the stress from its OUTCAR, to which the script adds a correction for the finite basis (the Pulay stress):
       N       E                     dE             d eps       ncg     rms          rms(c)
DAV:   1    -0.178106135809E+03   -0.17811E+03   -0.53911E+00  3288   0.134E+01    0.449E+00
DAV:   2    -0.177887619110E+03    0.21852E+00   -0.46212E-01  3544   0.504E+00    0.107E+00
DAV:   3    -0.177841558453E+03    0.46061E-01   -0.15413E-01  3272   0.160E+00    0.108E+00
DAV:   4    -0.177841502498E+03    0.55955E-04   -0.15209E-02  3624   0.804E-01    0.219E-01
DAV:   5    -0.177840342106E+03    0.11604E-02   -0.85193E-03  3392   0.396E-01    0.730E-02
DAV:   6    -0.177840366858E+03   -0.24752E-04   -0.67841E-04  3432   0.196E-01    0.642E-02
DAV:   7    -0.177840351743E+03    0.15115E-04   -0.61966E-05  3704   0.404E-02    0.191E-02
DAV:   8    -0.177840342099E+03    0.96441E-05   -0.69071E-06  2272   0.153E-02    0.928E-03
DAV:   9    -0.177840336612E+03    0.54869E-05   -0.17808E-05  2736   0.186E-02    0.513E-03
DAV:  10    -0.177840336389E+03    0.22337E-06   -0.16981E-06  1808   0.123E-02
   1 F= -.17784034E+03 E0= -.17784034E+03  d E =-.282866E-31
  in kB      49.52862    49.16754    49.54482    -0.00000     0.00000     0.00000
  external pressure =       49.41 kB  Pullay stress =        0.00 kB

NaBr at 5 GPa, as DFT relaxed it:
Fm-3m; a 5.608, b 5.608, c 5.608, α 90.0, β 90.0, γ 90.0
Na 4b 0.500 0.000 0.000
Br 4a 0.000 0.000 0.000
Na has 6 Br at 2.80 Å.

VASP's OSZICAR for NaBr at 5 GPa, and the stress from its OUTCAR, to which the script adds a correction for the finite basis (the Pulay stress):
       N       E                     dE             d eps       ncg     rms          rms(c)
DAV:   1    -0.198876881605E+02   -0.19888E+02   -0.35656E-01  1712   0.274E+00    0.450E-01
DAV:   2    -0.198815108160E+02    0.61773E-02   -0.30693E-02  1472   0.976E-01    0.217E-01
DAV:   3    -0.198802079925E+02    0.13028E-02   -0.70693E-03  1536   0.448E-01    0.331E-02
DAV:   4    -0.198801088081E+02    0.99184E-04   -0.21236E-04  1536   0.759E-02    0.179E-02
DAV:   5    -0.198799547843E+02    0.15402E-03   -0.23155E-05  1744   0.267E-02    0.268E-03
DAV:   6    -0.198799500691E+02    0.47152E-05   -0.87007E-07  1600   0.502E-03    0.950E-04
DAV:   7    -0.198799503946E+02   -0.32547E-06   -0.77392E-08  1296   0.164E-03
   1 F= -.19879950E+02 E0= -.19879950E+02  d E =-.869805E-37
  in kB      50.16808    50.16808    50.16808     0.00000     0.00000    -0.00000
  external pressure =       50.17 kB  Pullay stress =        0.00 kB
